# A search for the voltage window for S1: Cr2Se2O7

Its self-consistent runs, the preliminary ones and those for corrections included. Energies and band edges depend on the cutoff and k-points, and different programs and functionals share no zero
| Program | Functional | Cutoff (eV) | Cell | Å³/atom | k-points | Energy (eV) | Pressure (GPa) | Largest force (eV/Å) |
| --- | --- | --- | --- | --- | --- | --- | --- | --- |
| VASP | r2scan+rvv10 (spin) | 500 | Cr4O6 | 9.773 | 13 | −125.14555 |  | 0.0436 |
| VASP | r2scan+rvv10 (spin) | 600 | Cr4O6 | 9.686 | 10 | −125.20748 | 0.102 | 0.0005 |
| VASP | r2scan+rvv10 | 500 | Cr4O6 | 9.686 | 13 | −117.00098 |  | 1.2994 |
| VASP | r2scan+rvv10 (spin) | 500 | Cr4O6 | 9.686 | 13 | −125.14691 |  | 0.0029 |
| VASP | r2scan+rvv10 (spin) | 500 | Cr4O6 | 9.686 | 13 | −125.13954 |  | 0.4577 |
| VASP | r2scan+rvv10 (spin) | 500 | Cr4O6 | 9.686 | 13 | −125.25606 |  | 0.2017 |
| VASP | r2scan+rvv10 (spin) | 500 | Cr4O6 | 9.686 | 13 | −125.39213 |  | 0.3998 |
| VASP | r2scan+rvv10 (spin) | 500 | Cr8O12 | 9.686 | 16 | −250.62409 |  | 0.5019 |
| VASP | r2scan+rvv10 (spin) | 600 | Cr4O6 | 9.569 | 10 | −125.51719 | 0.011 | 0.0075 |
| VASP | r2scan+rvv10 (spin) | 600 | Cr8O12 | 9.587 | 8 | −250.88161 | 0.012 | 0.0080 |
| VASP | r2scan+rvv10 (spin) | 500 | Cr4Se6O18 | 14.634 | 6 | −293.92446 |  | 0.1885 |
| VASP | r2scan+rvv10 (spin) | 600 | Cr4Se6O18 | 13.552 | 4 | −294.27061 | 0.061 | 0.0071 |
| VASP | r2scan+rvv10 | 500 | Cr4Se6O18 | 13.552 | 6 | −284.11937 |  | 0.8882 |
| VASP | r2scan+rvv10 (spin) | 500 | Cr4Se6O18 | 13.552 | 6 | −294.22178 |  | 0.0222 |
| VASP | r2scan+rvv10 (spin) | 500 | Cr4Se6O18 | 13.552 | 6 | −294.27627 |  | 0.1944 |
| VASP | r2scan+rvv10 (spin) | 500 | Cr4Se6O18 | 13.552 | 6 | −294.22489 |  | 0.0254 |
| VASP | r2scan+rvv10 (spin) | 500 | Cr4Se6O18 | 13.552 | 6 | −294.30361 |  | 0.1927 |
| VASP | r2scan+rvv10 (spin) | 600 | Cr4Se6O18 | 13.552 | 12 | −294.35351 | −0.113 | 0.1761 |
| VASP | r2scan+rvv10 (spin) | 500 | Li4Cr4Se8O24 | 14.102 | 4 | −395.33539 |  | 0.2109 |
| VASP | r2scan+rvv10 (spin) | 600 | Li4Cr4Se8O24 | 13.537 | 4 | −395.64177 | 0.030 | 0.0068 |
| VASP | r2scan+rvv10 | 500 | Li4Cr4Se8O24 | 13.537 | 4 | −384.07936 |  | 0.6844 |
| VASP | r2scan+rvv10 (spin) | 500 | Li4Cr4Se8O24 | 13.537 | 4 | −395.55911 |  | 0.0268 |
| VASP | r2scan+rvv10 (spin) | 500 | Li4Cr4Se8O24 | 13.537 | 4 | −395.54025 |  | 0.0267 |
| VASP | r2scan+rvv10 (spin) | 500 | Li4Cr4Se8O24 | 13.537 | 5 | −395.54707 |  | 0.0265 |
| VASP | r2scan+rvv10 (spin) | 600 | Li4Cr4Se8O24 | 13.537 | 9 | −395.64361 | 0.040 | 0.0061 |
